# A search for the first reaction for S39: TaVCu18As3PO24

Its self-consistent runs, the preliminary ones and those for corrections included. Energies and band edges depend on the cutoff and k-points, and different programs and functionals share no zero
| Program | Functional | Cutoff (eV) | Cell | Å³/atom | k-points | Energy (eV) | Pressure (GPa) | Largest force (eV/Å) |
| --- | --- | --- | --- | --- | --- | --- | --- | --- |
| VASP | r2scan+rvv10 (spin) | 500 | Cu2O2 | 10.677 | 42 | −35.73753 |  | 0.0055 |
| VASP | r2scan+rvv10 (spin) | 600 | Cu2O2 | 10.638 | 57 | −35.72753 | −0.049 | 0.0028 |
| VASP | r2scan+rvv10 | 500 | Cu2O2 | 10.638 | 86 | −35.61277 |  | 0.0047 |
| VASP | r2scan+rvv10 (spin) | 500 | Cu2O2 | 10.638 | 86 | −35.73979 |  | 0.0046 |
| VASP | r2scan+rvv10 (spin) | 500 | Cu2O2 | 10.638 | 86 | −35.78829 |  | 0.0045 |
| VASP | r2scan+rvv10 (spin) | 500 | Cu4O4 | 10.638 | 48 | −71.57899 |  | 0.0021 |
| VASP | r2scan+rvv10 (spin) | 500 | Cu4O4 | 10.638 | 48 | −71.57279 |  | 0.0023 |
| VASP | r2scan+rvv10 (spin) | 500 | Cu4O4 | 10.638 | 50 | −71.60525 |  | 0.1669 |
| VASP | r2scan+rvv10 (spin) | 500 | Cu2O2 | 10.638 | 95 | −35.73916 |  | 0.0037 |
| VASP | r2scan+rvv10 (spin) | 500 | Cu8O8 | 10.638 | 24 | −143.19536 |  | 0.0030 |
| VASP | r2scan+rvv10 (spin) | 500 | Cu4O4 | 10.638 | 44 | −71.63943 |  | 0.0031 |
| VASP | r2scan+rvv10 (spin) | 500 | Cu2O2 | 10.638 | 88 | −35.73871 |  | 0.0046 |
| VASP | r2scan+rvv10 (spin) | 600 | Cu4O4 | 10.655 | 21 | −71.61340 | 0.177 | 0.0060 |
| VASP | r2scan+rvv10 | 600 | Cu2O2 | 10.623 | 57 | −35.60779 | −0.073 | 0.0115 |
| VASP | r2scan+rvv10 (spin) | 600 | Cu4O4 | 10.655 | 58 | −71.61332 | −0.104 | 0.0072 |
| VASP | r2scan+rvv10 | 600 | Cu2O2 | 10.623 | 728 | −35.60753 | −0.034 | 0.0119 |
| VASP | r2scan+rvv10 (spin) | 500 | Cu6As4O16 | 11.381 | 10 | −241.52475 |  | 0.5068 |
| VASP | r2scan+rvv10 (spin) | 600 | Cu6As4O16 | 11.255 | 10 | −241.53754 | −0.020 | 0.0106 |
| VASP | r2scan+rvv10 (spin) | 600 | Cu6As4O16 | 11.255 | 34 | −241.53813 | −0.003 | 0.0109 |
| VASP | r2scan+rvv10 | 500 | Cu6As4O16 | 11.255 | 16 | −239.69889 |  | 0.5558 |
| VASP | r2scan+rvv10 (spin) | 500 | Cu6As4O16 | 11.255 | 16 | −241.58876 |  | 0.0208 |
| VASP | r2scan+rvv10 (spin) | 500 | Cu6As4O16 | 11.255 | 16 | −241.67878 |  | 0.1320 |
| VASP | r2scan+rvv10 (spin) | 500 | Cu6As4O16 | 11.255 | 16 | −241.62341 |  | 0.0661 |
| VASP | r2scan+rvv10 (spin) | 500 | Cu6As4O16 | 11.255 | 16 | −241.63753 |  | 0.1377 |
| VASP | r2scan+rvv10 (spin) | 600 | Cu6As4O16 | 11.255 | 30 | −241.62855 | 0.015 | 0.1420 |
| VASP | r2scan+rvv10 (spin) | 500 | V2Cu2O6 | 9.872 | 14 | −106.99961 |  | 0.2339 |
| VASP | r2scan+rvv10 | 600 | V2Cu2O6 | 9.734 | 14 | −107.05013 | 0.247 | 0.0099 |
| VASP | r2scan+rvv10 | 600 | V2Cu2O6 | 9.734 | 40 | −107.05053 | 0.063 | 0.0083 |
| VASP | r2scan+rvv10 (spin) | 500 | V2Cu2O6 | 9.734 | 18 | −107.01932 |  | 0.0176 |
| VASP | r2scan+rvv10 | 500 | V2Cu2O6 | 9.734 | 18 | −107.01932 |  | 0.0178 |
| VASP | r2scan+rvv10 (spin) | 500 | Ta2P2O10 | 11.914 | 8 | −216.38634 |  | 0.1196 |
| VASP | r2scan+rvv10 | 600 | Ta2P2O10 | 11.618 | 8 | −216.46230 | −0.025 | 0.0230 |
| VASP | r2scan+rvv10 | 600 | Ta2P2O10 | 11.618 | 26 | −216.46298 | −0.044 | 0.0224 |
| VASP | r2scan+rvv10 (spin) | 500 | Cu7Pt1 | 12.065 | 8 | −125.53738 |  | 0.0000 |
| VASP | r2scan+rvv10 | 600 | Cu7Pt1 | 11.869 | 10 | −125.57136 | −0.068 | 0.0000 |
| VASP | r2scan+rvv10 (spin) | 500 | Cu7Pt1 | 11.869 | 16 | −125.61161 |  | 0.0000 |
| VASP | r2scan+rvv10 | 500 | Cu7Pt1 | 11.869 | 16 | −125.61161 |  | 0.0000 |
| VASP | r2scan+rvv10 | 600 | Cu7Pt1 | 11.869 | 29 | −125.57556 | 0.039 | 0.0000 |
| VASP | r2scan+rvv10 (spin) | 500 | Cu3Pt1 | 12.491 | 10 | −83.32617 |  | 0.0000 |
| VASP | r2scan+rvv10 | 600 | Cu3Pt1 | 12.293 | 14 | −83.39845 | −0.131 | 0.0000 |
| VASP | r2scan+rvv10 (spin) | 500 | Cu3Pt1 | 12.293 | 28 | −83.33548 |  | 0.0000 |
| VASP | r2scan+rvv10 | 500 | Cu3Pt1 | 12.293 | 28 | −83.33549 |  | 0.0000 |
| VASP | r2scan+rvv10 | 600 | Cu3Pt1 | 12.293 | 110 | −83.32452 | 0.769 | 0.0000 |
| VASP | r2scan+rvv10 (spin) | 500 | Cu3As2O8 | 11.844 | 19 | −120.65365 |  | 0.5375 |
| VASP | r2scan+rvv10 (spin) | 600 | Cu3As2O8 | 11.530 | 19 | −120.70198 | 0.103 | 0.0197 |
| VASP | r2scan+rvv10 (spin) | 600 | Cu3As2O8 | 11.530 | 76 | −120.70276 | −0.022 | 0.0209 |
| VASP | r2scan+rvv10 | 500 | Cu3As2O8 | 11.530 | 31 | −119.76297 |  | 0.5883 |
| VASP | r2scan+rvv10 (spin) | 500 | Cu3As2O8 | 11.530 | 31 | −120.72424 |  | 0.0208 |
| VASP | r2scan+rvv10 (spin) | 500 | Cu3As2O8 | 11.530 | 31 | −120.74613 |  | 0.1016 |
| VASP | r2scan+rvv10 (spin) | 500 | Cu3As2O8 | 11.530 | 31 | −120.76558 |  | 0.1263 |
| VASP | r2scan+rvv10 (spin) | 500 | Cu6As4O16 | 11.530 | 20 | −241.52317 |  | 0.1253 |
| VASP | r2scan+rvv10 (spin) | 500 | Cu3As2O8 | 11.530 | 36 | −120.72438 |  | 0.0207 |
| VASP | r2scan+rvv10 (spin) | 600 | Cu3As2O8 | 11.530 | 71 | −120.74437 | 0.040 | 0.1277 |
| VASP | r2scan+rvv10 (spin) | 500 | Cu4As8O16 | 15.526 | 6 | −280.96583 |  | 0.1649 |
| VASP | r2scan+rvv10 (spin) | 600 | Cu4As8O16 | 14.428 | 5 | −281.20014 | 0.046 | 0.0148 |
| VASP | r2scan+rvv10 | 500 | Cu4As8O16 | 14.428 | 7 | −279.27767 |  | 0.2517 |
| VASP | r2scan+rvv10 (spin) | 500 | Cu4As8O16 | 14.428 | 7 | −281.22024 |  | 0.0191 |
| VASP | r2scan+rvv10 (spin) | 500 | Cu4As8O16 | 14.428 | 7 | −281.17553 |  | 0.0247 |
| VASP | r2scan+rvv10 (spin) | 500 | Cu4As8O16 | 14.428 | 7 | −281.20867 |  | 0.0172 |
| VASP | r2scan+rvv10 (spin) | 600 | Cu4As8O16 | 14.428 | 12 | −281.20156 | −0.004 | 0.0156 |
| VASP | r2scan+rvv10 (spin) | 500 | Ta4P4O20 | 14.619 | 8 | −432.71998 |  | 0.2052 |
| VASP | r2scan+rvv10 | 600 | Ta4P4O20 | 14.516 | 5 | −432.78934 | 0.016 | 0.0097 |
| VASP | r2scan+rvv10 | 600 | Ta4P4O20 | 14.516 | 18 | −432.79676 | 0.016 | 0.0148 |
